# Phonons of S1 in DFT: Ag4B2OF8

Calculated with VASP (r²SCAN+rVV10) and phonopy.

## The displacements

| Run | Atom | Displacement (Å) | Energy above the undisplaced cell (meV) | Restoring force over displacement (eV/Å²) | Electronic steps |
| --- | --- | --- | --- | --- | --- |
| 1 | B 1 | −0.0102 −0.0172 0.0001 | 6.24 | 30.932 | 11 |
| 2 | B 1 | 0.0003 0.0000 −0.0200 | 6.57 | 33.737 | 10 |
| 3 | B 5 | −0.0102 −0.0172 0.0001 | 6.71 | 32.696 | 10 |
| 4 | B 5 | 0.0003 0.0000 −0.0200 | 6.87 | 35.645 | 10 |
| 5 | O 9 | −0.0102 −0.0172 0.0001 | 3.21 | 14.901 | 11 |
| 6 | O 9 | 0.0003 0.0000 −0.0200 | 5.99 | 28.566 | 10 |
| 7 | F 13 | −0.0102 −0.0172 0.0001 | 2.08 | 9.370 | 10 |
| 8 | F 13 | 0.0003 0.0000 −0.0200 | 2.98 | 16.243 | 10 |
| 9 | F 17 | −0.0102 −0.0172 0.0001 | 1.60 | 6.819 | 10 |
| 10 | F 17 | 0.0003 0.0000 −0.0200 | 4.07 | 20.416 | 11 |
| 11 | F 21 | −0.0102 −0.0172 0.0001 | 4.68 | 24.284 | 10 |
| 12 | F 21 | −0.0102 0.0172 0.0001 | 1.80 | 7.725 | 10 |
| 13 | F 21 | 0.0003 0.0000 −0.0200 | 1.37 | 6.246 | 10 |
| 14 | F 25 | −0.0102 −0.0172 0.0001 | 5.90 | 30.150 | 10 |
| 15 | F 25 | −0.0102 0.0172 0.0001 | 2.25 | 10.367 | 10 |
| 16 | F 25 | 0.0003 0.0000 −0.0200 | 1.78 | 7.356 | 10 |
| 17 | F 37 | −0.0102 −0.0172 0.0001 | 0.81 | 3.407 | 10 |
| 18 | F 37 | 0.0003 0.0000 −0.0200 | 0.75 | 5.517 | 11 |
| 19 | F 41 | −0.0102 −0.0172 0.0001 | 2.17 | 9.724 | 10 |
| 20 | F 41 | 0.0003 0.0000 −0.0200 | 3.67 | 17.330 | 10 |
| 21 | Ag 45 | −0.0102 −0.0172 0.0001 | 0.95 | 3.428 | 10 |
| 22 | Ag 45 | −0.0102 0.0172 0.0001 | 0.83 | 3.883 | 10 |
| 23 | Ag 45 | 0.0003 0.0000 −0.0200 | 0.92 | 5.235 | 10 |
| 24 | Ag 53 | −0.0102 −0.0172 0.0001 | 1.41 | 6.330 | 10 |
| 25 | Ag 53 | −0.0102 0.0172 0.0001 | 3.05 | 14.578 | 10 |
| 26 | Ag 53 | 0.0003 0.0000 −0.0200 | 0.82 | 3.313 | 11 |
| 27 | Ag 57 | −0.0102 −0.0172 0.0001 | 0.69 | 3.647 | 10 |
| 28 | Ag 57 | 0.0003 0.0000 −0.0200 | 0.80 | 4.938 | 10 |
| 29 | B 1 | 0.0102 0.0172 −0.0001 | 5.87 | 28.206 | 10 |
| 30 | B 1 | −0.0003 0.0000 0.0200 | 7.18 | 35.030 | 11 |
| 31 | B 5 | 0.0102 0.0172 −0.0001 | 7.28 | 35.908 | 10 |
| 32 | B 5 | −0.0003 0.0000 0.0200 | 7.14 | 34.454 | 10 |
| 33 | O 9 | 0.0102 0.0172 −0.0001 | 2.91 | 14.279 | 11 |
| 34 | O 9 | −0.0003 0.0000 0.0200 | 5.89 | 30.921 | 10 |
| 35 | F 13 | 0.0102 0.0172 −0.0001 | 1.95 | 9.400 | 10 |
| 36 | F 13 | −0.0003 0.0000 0.0200 | 3.25 | 15.037 | 10 |
| 37 | F 17 | 0.0102 0.0172 −0.0001 | 1.41 | 6.849 | 10 |
| 38 | F 17 | −0.0003 0.0000 0.0200 | 4.52 | 22.670 | 10 |
| 39 | F 21 | 0.0102 0.0172 −0.0001 | 4.75 | 21.502 | 11 |
| 40 | F 21 | 0.0102 −0.0172 −0.0001 | 1.59 | 7.810 | 10 |
| 41 | F 21 | −0.0003 0.0000 0.0200 | 1.40 | 6.301 | 11 |
| 42 | F 25 | 0.0102 0.0172 −0.0001 | 5.76 | 26.875 | 10 |
| 43 | F 25 | 0.0102 −0.0172 −0.0001 | 2.20 | 10.504 | 10 |
| 44 | F 25 | −0.0003 0.0000 0.0200 | 1.40 | 7.183 | 10 |
| 45 | F 37 | 0.0102 0.0172 −0.0001 | 0.81 | 3.331 | 10 |
| 46 | F 37 | −0.0003 0.0000 0.0200 | 1.46 | 5.688 | 10 |
| 47 | F 41 | 0.0102 0.0172 −0.0001 | 1.99 | 9.678 | 10 |
| 48 | F 41 | −0.0003 0.0000 0.0200 | 3.50 | 18.532 | 10 |
| 49 | Ag 45 | 0.0102 0.0172 −0.0001 | 0.72 | 3.563 | 10 |
| 50 | Ag 45 | 0.0102 −0.0172 −0.0001 | 0.98 | 3.773 | 10 |
| 51 | Ag 45 | −0.0003 0.0000 0.0200 | 1.45 | 5.281 | 10 |
| 52 | Ag 57 | 0.0102 0.0172 −0.0001 | 1.02 | 3.567 | 10 |
| 53 | Ag 57 | −0.0003 0.0000 0.0200 | 1.14 | 4.807 | 10 |
| 54 | Ag 53 | 0.0102 0.0172 −0.0001 | 1.41 | 6.331 | 10 |
| 55 | Ag 53 | 0.0102 −0.0172 −0.0001 | 3.05 | 14.572 | 11 |
| 56 | Ag 53 | −0.0003 0.0000 0.0200 | 0.82 | 3.312 | 11 |

## The run that the report quotes

```
DAV:   4    -0.594096423487E+03    0.23400E-02   -0.16741E-02  8240   0.754E-01    0.312E-01
DAV:   5    -0.594095396854E+03    0.10266E-02   -0.36316E-03  8696   0.280E-01    0.658E-02
DAV:   6    -0.594095459092E+03   -0.62238E-04   -0.82985E-04  8496   0.154E-01    0.403E-02
DAV:   7    -0.594095390912E+03    0.68180E-04   -0.10864E-04  8808   0.819E-02    0.130E-02
DAV:   8    -0.594095379555E+03    0.11357E-04   -0.10403E-04  7432   0.490E-02    0.858E-03
DAV:   9    -0.594095377107E+03    0.24471E-05   -0.43884E-05  6856   0.299E-02    0.545E-03
DAV:  10    -0.594095375871E+03    0.12368E-05   -0.91795E-06  5472   0.193E-02
   1 F= -.59409538E+03 E0= -.59409538E+03  d E =-.541592E-15
```

```
  FREE ENERGIE OF THE ION-ELECTRON SYSTEM (eV)
  ---------------------------------------------------
  free  energy   TOTEN  =      -594.09537587 eV

  energy  without entropy=     -594.09537587  energy(sigma->0) =     -594.09537587
 POSITION                                       TOTAL-FORCE (eV/Angst)
 -----------------------------------------------------------------------------------
     -5.85188      1.83092     -7.67444        -0.002240     -0.000000     -0.037483
     -1.49693      1.83092     -7.70661         0.003484     -0.000000     -0.024390
     -2.69509     -1.83092     -4.00595        -0.002045      0.002211      0.003638
     -7.05004     -1.83092     -3.97378        -0.002045     -0.002211      0.003638
     -6.11305      1.83092    -11.62762        -0.050675     -0.000000      0.701330
     -1.75839      1.83092    -11.63979        -0.003479     -0.000000      0.003688
     -2.43364     -1.83092     -0.07277         0.007378      0.000668      0.024300
     -6.78858     -1.83092     -0.04060         0.007378     -0.000668      0.024300
     -3.29143     -1.83092     -5.28968         0.012088     -0.000307      0.015589
     -3.29143      5.49275     -5.28968         0.012088      0.000307      0.015589
     -5.25554      1.83092     -6.39071        -0.008003     -0.000000      0.001648
     -5.25554     -5.49275     -6.39071        -0.009766     -0.000000     -0.002647
     -3.66417     -1.83092     -2.95913         0.005793     -0.000651     -0.009187
     -3.66417      5.49275     -2.95913         0.005793      0.000651     -0.009187
     -4.88280      1.83092     -8.72127        -0.004814     -0.000000      0.022289
     -4.88280     -5.49275     -8.72127        -0.013270     -0.000000      0.019613
     -6.84318      1.83092     -1.15990        -0.080433      0.000000     -0.279534
     -2.48824      1.83092     -1.19206         0.007448     -0.000000     -0.012058
     -1.70379     -1.83092    -10.52049        -0.011212      0.000445     -0.001515
     -6.05873     -1.83092    -10.48833        -0.011212     -0.000445     -0.001515
     -1.88763     -0.66941     -3.80534        -0.004928     -0.009556     -0.000404
     -6.24257     -0.66941     -3.77318        -0.004169     -0.007217      0.000814
     -6.65934      2.99242     -7.87505         0.006507     -0.008358      0.010379
     -2.30440      2.99242     -7.90721         0.005038     -0.009065      0.005585
     -5.29200      2.96298    -11.48646        -0.014719     -0.021391     -0.087100
     -5.29200     -4.36069    -11.48646        -0.008418     -0.005258     -0.000389
     -3.25496     -0.69885     -0.19393         0.005846     -0.005796     -0.011628
     -7.60991     -0.69885     -0.16177         0.005034     -0.003419     -0.018260
     -5.29200      0.69885    -11.48646        -0.014719      0.021391     -0.087100
     -0.93706      0.69885    -11.51862        -0.008418      0.005258     -0.000389
     -3.25496     -2.96298     -0.19393         0.005034      0.003419     -0.018260
     -3.25496      4.36069     -0.19393         0.005846      0.005796     -0.011628
     -1.88763     -2.99242     -3.80534        -0.004169      0.007217      0.000814
     -6.24257     -2.99242     -3.77318        -0.004928      0.009556     -0.000404
     -6.65934      0.66941     -7.87505         0.006507      0.008358      0.010379
     -2.30440      0.66941     -7.90721         0.005038      0.009065      0.005585
     -4.27745     -5.49275     -3.65175         0.001112     -0.000000     -0.008624
     -4.27745      1.83092     -3.65175        -0.004229     -0.000000     -0.010705
     -4.26952      5.49275     -8.02864        -0.000254     -0.000364      0.022189
     -4.26952     -1.83092     -8.02864        -0.000254      0.000364      0.022189
     -1.45428     -1.83092     -1.05515         0.011511     -0.000134      0.003091
     -5.80923     -1.83092     -1.02298         0.011511      0.000134      0.003091
     -7.09269      1.83092    -10.62524         0.126930      0.000000     -0.229519
     -2.73774      1.83092    -10.65741        -0.006586      0.000000     -0.012437
     -3.93583     -0.23494     -9.65087        -0.002570      0.011336     -0.013037
     -8.29077     -0.23494     -9.61870         0.012222      0.020609     -0.016816
     -4.61114      3.42690     -2.02953         0.010553      0.015150      0.011436
     -4.61114     -3.89677     -2.02953        -0.013514      0.014326      0.012968
     -3.93583     -3.42690     -9.65087         0.012222     -0.020609     -0.016816
     -3.93583      3.89677     -9.65087        -0.002570     -0.011336     -0.013037
     -4.61114      0.23494     -2.02953         0.010553     -0.015150      0.011436
     -0.25620      0.23494     -2.06169        -0.013514     -0.014326      0.012968
     -4.27348      0.00000     -5.84020        -0.000130      0.000533     -0.003609
      0.08146      0.00000     -5.87236         0.000141     -0.000010     -0.003825
     -4.27348     -3.66183     -5.84020         0.000141      0.000010     -0.003825
     -4.27348      3.66183     -5.84020        -0.000130     -0.000533     -0.003609
     -6.66879      1.83092     -4.67414        -0.014002      0.000000     -0.017604
     -2.31385      1.83092     -4.70631        -0.015027     -0.000000     -0.013333
     -1.87817     -1.83092     -7.00625         0.016623     -0.000806      0.005663
     -6.23312     -1.83092     -6.97409         0.016623      0.000806      0.005663
 -----------------------------------------------------------------------------------
    total drift:                               -0.000081      0.000000     -0.000098
```

## Frequencies at the wave vectors that the supercell holds, in THz

(0.500, 0.500, 0.000): 0.85 0.85 1.28 1.28 1.45 1.45 1.60 1.60 1.74 1.74 1.87 1.87 1.93 1.93 2.14 2.14 2.21 2.21 2.52 2.52 2.76 2.76 3.01 3.01 3.14 3.14 3.42 3.42 3.52 3.52 3.63 3.63 3.87 3.87 4.20 4.20 4.84 4.84 5.27 5.27 5.60 5.60 5.74 5.74 6.35 6.35 6.63 6.63 7.33 7.33 8.21 8.21 9.63 9.63 10.74 10.74 11.19 11.19 11.32 11.32 12.94 12.94 15.32 15.32 15.75 15.75 15.90 15.90 16.06 16.06 16.48 16.48 17.50 17.50 23.01 23.01 23.14 23.14 27.97 27.97 28.32 28.32 29.54 29.54 30.54 30.54 31.50 31.50 33.06 33.06
